# Thermal conductivity of the lattice: Cs15Na3Nb2V2AsPO24, polymorph S256

The nominal charges in Cs15Na3Nb2V2AsPO24 are Cs +1, Na +1, Nb +5, V +5, As +5, P +5 and O -2.

Thermal conductivity of the lattice of polymorph S256, from three-phonon and isotope scattering in the learned potential (phono3py, relaxation times, with the terms between branches)
| T (K) | Mean over directions (W/(m K)) | Share from coherence between branches |
| --- | --- | --- |
| 100 | 0.349 | 54% |
| 200 | 0.338 | 74% |
| 300 | 0.348 | 81% |
| 600 | 0.368 | 89% |
| 900 | 0.378 | 92% |

At 300 K, in W/(m K)
| Mean | Error bar | Along a | Along b | Along c | Mean with 30 nm grains |
| --- | --- | --- | --- | --- | --- |
| 0.35 | ±0.04 | 0.359 | 0.338 | 0.350 | 0.342 |

Sources of the error bar of S256, added in quadrature
| Source | Arithmetic | Change (W/(m K)) |
| --- | --- | --- |
| Mesh, carried on to an endless one | (0.348 − 0.331)/(∛(90/32) − 1) | 0.041 |
| Range of the constants | 0.329 − 0.331 | −0.002 |

Diffusivity κ/C and effusivity √(κC) of S256, from the mean conductivity and the harmonic heat capacity
| T (K) | κ (W/(m K)) | C (MJ/(m³ K)) | Diffusivity (mm²/s) | Effusivity (W √s/(m² K)) |
| --- | --- | --- | --- | --- |
| 100 | 0.349 | 1.07 | 0.327 | 610 |
| 300 | 0.348 | 1.60 | 0.218 | 750 |
| 600 | 0.368 | 1.82 | 0.202 | 820 |

The modes of S256 at 300 K, with medians weighted by the heat carried as particles
| Median frequency (THz) | Speed (km/s) | Lifetime (ps) | Mean free path (nm) |
| --- | --- | --- | --- |
| 0.9 | 0.87 | 1.5 | 1.2 |

Anharmonicity of S256
| T (K) | Width ÷ frequency, capped at 100%, mean by heat capacity | Heat capacity in overdamped modes | Anharmonic share of the rms force |
| --- | --- | --- | --- |
| 100 | 3.4% | 0.0% | 20% |
| 300 | 8.4% | 0.0% | 36% |
| 600 | 15.2% | 0.2% | 54% |

Limits and warnings
The bar is the mean's alone, and covers the mesh and the range of the third-order constants, but those constants weren't tested against DFT for S256. It doesn't cover the harmonic supercell's size, four-phonon scattering, the shift of frequencies with temperature or defects, which may matter more.
In S256 the modes' widths at 300 K average 8% of their frequencies, counting none as over 100%, and modes wider than their frequency hold 0.0% of the heat capacity. The theory takes the widths to be small, so the value is far rougher than its bar.
With the force constants interpolated between the supercell's own wave vectors, S256 has imaginary modes down to 0.31i THz, which are left out of any sum that meets them. At q = (0, 1/2, 0) in the conventional cell's reciprocal axes, interpolation gives 0.31i THz, and a supercell that holds that wave vector gives 0.21i THz. So the potential has a weak instability there, and values that hang on the lowest modes are unsure.
In S256 54% of the rms force at 600 K isn't harmonic, so its values at that temperature and above are rough.
For O in S256 43% of the rms force isn't harmonic at 300 K, so that element's motion is rough from there.
No separate long-range electric term is added to the phonons, so the splitting of longitudinal from transverse optical modes is missing at Γ and rough near it.
The values are for a perfect crystal, and assume that the phase survives at each temperature.

Wall time and hardware
The test of anharmonicity, the third-order constants and phono3py's three runs, in the learned potential, for S256 (48 atoms in the cell): 1,365 s on one H100 and 20 CPU cores, both shared with up to five other calculations.






Further known sources of error: the Lorentzian lines, which overstate the terms between branches.